# A search for the easiest hydrolysis for F1-1: MgGa2Ge20

Its self-consistent runs, the preliminary ones and those for corrections included. Energies and band edges depend on the cutoff and k-points, and different programs and functionals share no zero
| Program | Functional | Cutoff (eV) | Cell | Å³/atom | k-points | Energy (eV) | Pressure (GPa) | Largest force (eV/Å) |
| --- | --- | --- | --- | --- | --- | --- | --- | --- |
| VASP | r2scan+rvv10 (spin) | 500 | Mg2Ge1 | 21.499 | 8 | −22.41037 |  | 0.0000 |
| VASP | r2scan+rvv10 | 600 | Mg2Ge1 | 21.226 | 8 | −22.41525 | −0.014 | 0.0000 |
| VASP | r2scan+rvv10 | 600 | Mg2Ge1 | 21.226 | 20 | −22.55773 | 0.095 | 0.0000 |
| VASP | r2scan+rvv10 | 600 | O1H2 | 650.000 | 1 | −15.06425 | −0.002 | 0.0013 |
| VASP | r2scan+rvv10 | 600 | O1H2 | 650.000 | 1 | −15.06426 | −0.002 | 0.0012 |
| VASP | r2scan+rvv10 | 600 | Ge1H4 | 390.000 | 1 | −26.33886 | 0.009 | 0.0054 |
| VASP | r2scan+rvv10 | 600 | Ge1H4 | 390.000 | 1 | −26.33887 | −0.003 | 0.0055 |
| VASP | r2scan+rvv10 (spin) | 500 | Mg1O1 | 9.263 | 16 | −15.89598 |  | 0.0000 |
| VASP | r2scan+rvv10 | 600 | Mg1O1 | 9.173 | 16 | −15.89379 | 0.041 | 0.0000 |
| VASP | r2scan+rvv10 | 600 | Mg1O1 | 9.173 | 47 | −15.89402 | 0.042 | 0.0000 |
| VASP | r2scan+rvv10 (spin) | 500 | Ga8Mg4O16 | 10.117 | 9 | −264.55276 |  | 0.1356 |
| VASP | r2scan+rvv10 | 600 | Ga8Mg4O16 | 10.057 | 6 | −264.59184 | −0.012 | 0.0135 |
| VASP | r2scan+rvv10 | 600 | Ga8Mg4O16 | 10.057 | 16 | −264.59765 | −0.009 | 0.0135 |
